# More states and competing phases in DFT: MgAlAt5

DFT here is VASP in r²SCAN+rVV10.

S15, as DFT relaxed it:
P1; a 4.286, b 7.490, c 18.007, α 86.0, β 83.2, γ 90.0
Mg 0.300 0.162 0.403
Mg 0.800 0.663 0.403
Al 0.116 0.798 0.765
Al 0.478 0.253 0.043
At 0.044 0.739 0.907
At 0.148 0.120 0.702
At 0.349 0.845 0.305
At 0.847 0.346 0.307
At 0.447 0.554 0.106
At 0.251 0.480 0.502
At 0.548 0.240 0.901
At 0.646 0.613 0.704
At 0.947 0.049 0.105
At 0.752 0.978 0.500
Mg has 6 At at 3.02–3.06 Å; Al has 4 At at 2.55–2.81 Å.

The relaxation of S15 on the coarser k-mesh, printed by the script:
step   energy/eV  volume/Å³  force/(eV/Å)  pressure/GPa  cycles
   1  -622.90223    588.893        0.3564        -0.566      12
   2  -622.84673    577.187         1.041        -0.084      10
   3  -622.86001    574.444        0.7291         0.414      11
   4  -622.83988    577.436        0.7351         0.078      12
   5  -622.91842    577.542         0.469         0.042      11
   6  -622.93694    575.894        0.2508         0.096      10
   7  -622.94941    579.633        0.0925        -0.167      11
   8  -622.95095    577.939        0.0853        -0.047      11
   9  -622.95194    577.396        0.0623         0.053       9
  10   -622.9527    577.979        0.0549        -0.102      10
  11   -622.9535    577.366        0.0542        -0.073      11
  12  -622.95428    576.696        0.0459        -0.057      12
  13  -622.95565    574.711        0.0495        -0.036      10
  14  -622.95632     572.81        0.0451         0.003      11
  15  -622.95688    572.133        0.0288         0.091       9
  16  -622.95721    573.117        0.0284         0.019      10
  17  -622.95756    573.035        0.0164        -0.008      13
  18  -622.95792    572.514        0.0251         0.033      10
  19  -622.95806    572.625        0.0197         0.107      10
  20  -622.91208    579.719        0.2624        -0.364      10
  21  -622.95817     573.28        0.0187        -0.049      11
  22  -622.95834    573.068        0.0152        -0.014      13
  23  -622.95844     572.96        0.0133        -0.036      13
  24  -622.95848    572.493        0.0283        -0.014      12
  25  -622.95858    572.674        0.0176         -0.02      12
  26  -622.95865    572.716        0.0139        -0.025      13
  27  -622.95879    572.651        0.0123        -0.032      12
  28  -622.95887     572.48        0.0112        -0.024      13

VASP's OSZICAR for S15, on the final 6×3×2 k-mesh:
       N       E                     dE             d eps       ncg     rms          rms(c)
DAV:   1    -0.623035500396E+03   -0.62304E+03   -0.28141E+00  6216   0.872E+00    0.183E+00
DAV:   2    -0.623011032607E+03    0.24468E-01   -0.31108E-01  7976   0.418E+00    0.142E+00
DAV:   3    -0.623011832365E+03   -0.79976E-03   -0.97321E-02  7968   0.141E+00    0.767E-01
DAV:   4    -0.623011148492E+03    0.68387E-03   -0.15757E-02  7624   0.104E+00    0.338E-01
DAV:   5    -0.623011419770E+03   -0.27128E-03   -0.24496E-03  7680   0.439E-01    0.109E-01
DAV:   6    -0.623011362673E+03    0.57098E-04   -0.51930E-04  7312   0.219E-01    0.666E-02
DAV:   7    -0.623011371332E+03   -0.86597E-05   -0.74532E-05  6360   0.653E-02    0.356E-02
DAV:   8    -0.623011365288E+03    0.60446E-05   -0.16418E-05  4784   0.601E-02    0.408E-02
DAV:   9    -0.623011367843E+03   -0.25552E-05   -0.49223E-06  3232   0.239E-02
   1 F= -.62301137E+03 E0= -.62301137E+03  d E =-.431289E-20

S16, as DFT relaxed it:
P1; a 8.480, b 11.227, c 13.619, α 69.4, β 89.9, γ 89.7
Mg 0.795 0.830 0.540
Mg 0.207 0.827 0.042
Mg 0.707 0.184 0.450
Mg 0.295 0.181 0.952
Al 0.967 0.667 0.282
Al 0.032 0.667 0.782
Al 0.532 0.343 0.710
Al 0.466 0.344 0.210
At 0.499 0.965 0.497
At 0.503 0.961 0.999
At 0.003 0.049 0.493
At 0.000 0.048 0.995
At 0.950 0.436 0.423
At 0.048 0.435 0.922
At 0.759 0.829 0.311
At 0.239 0.829 0.811
At 0.932 0.653 0.092
At 0.068 0.652 0.592
At 0.744 0.764 0.778
At 0.255 0.763 0.279
At 0.546 0.575 0.572
At 0.450 0.575 0.068
At 0.741 0.181 0.680
At 0.261 0.181 0.182
At 0.570 0.355 0.901
At 0.431 0.361 0.400
At 0.755 0.249 0.213
At 0.245 0.245 0.715
Mg has 5 or 6 At at 2.88–3.44 Å; Al has 4 At at 2.63–2.67 Å.

The relaxation of S16 on the coarser k-mesh, printed by the script:
step    energy/eV  volume/Å³  force/(eV/Å)  pressure/GPa  cycles
   1  -1245.83856   1269.838        0.1625        -0.595      12
   2  -1245.77554    1244.59          0.57        -0.062      10
   3  -1245.75907   1235.095        0.6955         0.193      10
   4  -1245.69388   1233.553         0.819         0.075      12
   5  -1245.84449   1224.283        0.5073          0.21      12
   6  -1245.66897   1212.511        0.8725         0.502      10
   7  -1245.85414   1240.867        0.3428        -0.188      12
   8  -1245.87149   1239.858        0.2745        -0.179      10
   9  -1245.90854    1225.45        0.2122         0.096      10
  10  -1245.91955   1227.391        0.1434         0.001      11
  11    -1245.924   1230.282        0.0998        -0.063      11
  12  -1245.92962   1226.876         0.069        -0.023      11
  13  -1245.93123   1223.204        0.0854         0.015      11
  14  -1245.93431   1217.592        0.0862          0.06      11
  15  -1245.93831   1213.044        0.0692         0.061       9
  16  -1245.93976   1214.194        0.0636        -0.013      11
  17  -1245.93975   1214.194        0.0638         -0.02      10
  18  -1245.81041   1190.041         0.474         0.544      10
  19  -1245.91122   1210.593         0.312         0.122      11
  20  -1245.93062   1210.939        0.1451         0.095      10
  21  -1245.93302     1209.9         0.145         0.122      11
  22  -1245.94116   1211.355        0.0593         0.066      11
  23  -1245.93959    1211.82        0.1348         0.104      10
  24  -1245.94194   1214.016        0.0807          0.01      10
  25  -1245.94077   1212.825        0.1304         0.028      11
  26  -1245.94331   1212.072        0.0668         0.042      11
  27  -1245.94422   1212.428        0.0504         0.058      11
  28  -1245.94409   1212.827        0.0522         0.048      10
  29  -1245.94527   1213.668        0.0392         0.056      10

VASP's OSZICAR for S16, on the final 3×2×2 k-mesh:
       N       E                     dE             d eps       ncg     rms          rms(c)
DAV:   1    -0.124600864125E+04   -0.12460E+04   -0.55214E+00  4950   0.846E+00    0.258E+00
DAV:   2    -0.124598484413E+04    0.23797E-01   -0.63026E-01  6630   0.447E+00    0.209E+00
DAV:   3    -0.124598665854E+04   -0.18144E-02   -0.16855E-01  6510   0.137E+00    0.121E+00
DAV:   4    -0.124598612580E+04    0.53274E-03   -0.23728E-02  6045   0.914E-01    0.455E-01
DAV:   5    -0.124598665529E+04   -0.52949E-03   -0.34648E-03  6225   0.383E-01    0.109E-01
DAV:   6    -0.124598656255E+04    0.92739E-04   -0.79298E-04  5925   0.201E-01    0.153E-01
DAV:   7    -0.124598662047E+04   -0.57927E-04   -0.12057E-04  5295   0.747E-02    0.379E-02
DAV:   8    -0.124598658063E+04    0.39846E-04   -0.23762E-05  3300   0.501E-02    0.915E-02
DAV:   9    -0.124598659218E+04   -0.11549E-04   -0.11234E-05  2520   0.263E-02    0.430E-02
DAV:  10    -0.124598659631E+04   -0.41370E-05   -0.62733E-06  2520   0.238E-02
   1 F= -.12459866E+04 E0= -.12459866E+04  d E =-.366223E-12

S17, as DFT relaxed it:
P1; a 4.286, b 7.486, c 18.127, α 85.9, β 83.3, γ 89.9
Mg 0.501 0.500 0.000
Mg 0.002 0.000 0.000
Al 0.179 0.756 0.639
Al 0.817 0.244 0.362
At 0.249 0.751 0.497
At 0.150 0.055 0.703
At 0.954 0.316 0.097
At 0.454 0.816 0.097
At 0.849 0.945 0.298
At 0.049 0.684 0.904
At 0.747 0.251 0.503
At 0.651 0.549 0.698
At 0.346 0.450 0.301
At 0.549 0.184 0.903
Mg has 6 At at 3.03–3.04 Å; Al has 4 At at 2.55–2.81 Å.

The relaxation of S17 on the coarser k-mesh, printed by the script:
step   energy/eV  volume/Å³  force/(eV/Å)  pressure/GPa  cycles
   1  -622.87959    589.646        0.3353        -0.531      11
   2  -622.79136    601.472        0.8146        -0.929      10
   3  -622.90293     579.47        0.3217         0.072      11
   4  -622.91979    580.321         0.159        -0.082      11
   5  -622.92275    579.743        0.1196        -0.049      12
   6  -622.92419     579.45        0.0783        -0.074      11
   7  -622.92472    579.222        0.1029        -0.054      11
   8  -622.92656    579.059        0.0508         0.012      10
   9  -622.92668    579.787        0.0402        -0.058      10
  10    -622.927    579.702        0.0324        -0.088      13
  11  -622.92677    577.547         0.086        -0.022      11
  12  -622.92807    578.759         0.031        -0.068      11
  13  -622.92841    578.129        0.0413        -0.037      10
  14  -622.92876    577.916        0.0436        -0.014      10
  15  -622.92918    578.067        0.0269        -0.062      12
  16  -622.92967    577.494        0.0207        -0.006      10
  17  -622.92982    577.338        0.0204         0.024      10
  18  -622.92995    577.494        0.0179         0.046      10
  19  -622.92966    578.293        0.0298        -0.106      11
  20     -622.93    577.845        0.0202         -0.08      15
  21  -622.93015    577.735        0.0174         -0.08      13
  22  -622.93076    576.817         0.021        -0.067      11
  23  -622.93108    576.125        0.0137         -0.02      11

VASP's OSZICAR for S17, on the final 6×3×2 k-mesh:
       N       E                     dE             d eps       ncg     rms          rms(c)
DAV:   1    -0.623001736046E+03   -0.62300E+03   -0.27820E+00  6248   0.866E+00    0.181E+00
DAV:   2    -0.622983634144E+03    0.18102E-01   -0.30521E-01  7960   0.421E+00    0.142E+00
DAV:   3    -0.622984668510E+03   -0.10344E-02   -0.89922E-02  7728   0.149E+00    0.745E-01
DAV:   4    -0.622984044028E+03    0.62448E-03   -0.15039E-02  7640   0.102E+00    0.306E-01
DAV:   5    -0.622984273260E+03   -0.22923E-03   -0.23395E-03  7592   0.440E-01    0.108E-01
DAV:   6    -0.622984240543E+03    0.32717E-04   -0.41471E-04  7520   0.200E-01    0.483E-02
DAV:   7    -0.622984245823E+03   -0.52796E-05   -0.63276E-05  6008   0.705E-02    0.149E-02
DAV:   8    -0.622984242484E+03    0.33387E-05   -0.60089E-06  3536   0.467E-02
   1 F= -.62298424E+03 E0= -.62298424E+03  d E =-.173284E-13

S20, as DFT relaxed it:
Cm; a 35.792, b 4.289, c 7.491, α 90.0, β 93.9, γ 90.0
Mg 2a 0.610 0.500 0.201
Mg 2a 0.610 0.000 0.701
Al 2a 0.790 0.000 0.461
Al 2a 0.429 0.000 0.945
At 2a 0.361 0.500 0.454
At 2a 0.758 0.000 0.760
At 2a 0.562 0.500 0.853
At 2a 0.560 0.000 0.351
At 2a 0.461 0.000 0.646
At 2a 0.658 0.500 0.548
At 2a 0.358 0.000 0.954
At 2a 0.760 0.500 0.255
At 2a 0.459 0.500 0.151
At 2a 0.659 0.000 0.051
Mg has 6 At at 3.02–3.06 Å; Al has 4 At at 2.55–2.81 Å.

The relaxation of S20 on the coarser k-mesh, printed by the script:
step   energy/eV  volume/Å³  force/(eV/Å)  pressure/GPa  cycles
   1  -622.90203    587.007        0.3361        -0.577       9
   2  -622.83469    575.341        1.1083         0.015      10
   3  -622.83196    571.097        1.1034         0.598      10
   4  -622.88827    571.038        0.4768         0.234      16
   5   -622.8368    570.116        0.5391         0.532      11
   6  -622.90405    567.899        0.3832         0.449      10
   7  -622.92897    573.991        0.3371         0.068      10
   8  -622.92578    579.817        0.5342        -0.229      11
   9  -622.94548    575.221        0.2999        -0.026      11
  10  -622.95014    574.679        0.1291         0.002      10
  11  -622.95158    574.648        0.0424         0.068      10
  12  -622.95161    575.622        0.0477         -0.03      10
  13  -622.95206    575.357        0.0359        -0.039      13
  14  -622.95263    574.077        0.0387        -0.032      12
  15  -622.95281    573.035        0.0396        -0.006      11
  16  -622.95302    572.677        0.0319         0.015      13
  17  -622.95317    573.071        0.0206         0.048      10
  18  -622.95285    574.273        0.0381        -0.064      11
  19  -622.95327    573.506        0.0234         0.016      12
  20  -622.95333    573.764        0.0265         0.085      10
  21  -622.84585    589.597        0.6234        -0.556      10
  22  -622.95309     574.56        0.0234        -0.079      12
  23  -622.95332    574.155        0.0186        -0.057      13
  24  -622.95347    573.625        0.0194        -0.015      11
  25  -622.95351    573.611        0.0167        -0.024      13
  26   -622.9536    573.627        0.0161         0.074      10
  27  -622.91657    576.404        0.1661        -0.295      11
  28  -622.95363    573.805        0.0121        -0.065      11
  29  -622.95369    573.769         0.012         -0.04      14
  30  -622.95381    573.673        0.0127         0.074      10
  31   -622.9538    573.725        0.0102         0.132      10
  32  -622.95307    574.239        0.0289        -0.104      10
  33  -622.95379    573.851        0.0097        -0.062      11
  34  -622.95383    573.819        0.0085         -0.04      13
  35  -622.95393    573.693        0.0126          0.12      10
  36  -622.95391    573.761        0.0069        -0.047      13
  37  -622.95393    573.745         0.007        -0.017      13

VASP's OSZICAR for S20, on the final 6×3×2 k-mesh:
       N       E                     dE             d eps       ncg     rms          rms(c)
DAV:   1    -0.623027549244E+03   -0.62303E+03   -0.28083E+00  6224   0.875E+00    0.183E+00
DAV:   2    -0.623002991701E+03    0.24558E-01   -0.31112E-01  8032   0.415E+00    0.141E+00
DAV:   3    -0.623003530172E+03   -0.53847E-03   -0.94574E-02  8224   0.140E+00    0.796E-01
DAV:   4    -0.623003056936E+03    0.47324E-03   -0.14669E-02  7808   0.101E+00    0.326E-01
DAV:   5    -0.623003218297E+03   -0.16136E-03   -0.22300E-03  7696   0.411E-01    0.127E-01
DAV:   6    -0.623003186753E+03    0.31544E-04   -0.34672E-04  7624   0.179E-01    0.429E-02
DAV:   7    -0.623003186446E+03    0.30706E-06   -0.69513E-05  6080   0.719E-02    0.323E-02
DAV:   8    -0.623003187421E+03   -0.97517E-06   -0.66526E-06  3544   0.379E-02
   1 F= -.62300319E+03 E0= -.62300319E+03  d E =-.363888E-18

S23, as DFT relaxed it:
P1; a 4.350, b 7.449, c 35.608, α 87.6, β 86.5, γ 90.0
Mg 0.115 0.830 0.306
Mg 0.616 0.330 0.306
Mg 0.865 0.735 0.806
Mg 0.365 0.240 0.806
Al 0.531 0.606 0.485
Al 0.703 0.051 0.125
Al 0.270 0.509 0.986
Al 0.961 0.078 0.625
At 0.237 0.529 0.058
At 0.551 0.298 0.454
At 0.139 0.171 0.258
At 0.639 0.674 0.257
At 0.690 0.357 0.157
At 0.092 0.489 0.354
At 0.738 0.028 0.054
At 0.047 0.803 0.455
At 0.188 0.853 0.156
At 0.591 0.988 0.355
At 0.497 0.631 0.556
At 0.289 0.204 0.954
At 0.889 0.079 0.758
At 0.390 0.581 0.757
At 0.445 0.262 0.656
At 0.841 0.396 0.854
At 0.999 0.132 0.554
At 0.785 0.709 0.956
At 0.946 0.757 0.656
At 0.341 0.895 0.855
Mg has 6 At at 3.00–3.06 Å; Al has 4 At at 2.55–2.82 Å.

The relaxation of S23 on the coarser k-mesh, printed by the script:
step    energy/eV  volume/Å³  force/(eV/Å)  pressure/GPa  cycles
   1  -1245.39379   1176.119        0.3377        -0.404      11
   2  -1245.29442   1152.751        0.8209         0.304      10
   3  -1245.41288    1156.69         0.371         0.189      11
   4  -1245.36172   1152.835        0.7891         0.252      12
   5  -1245.34191    1157.02        1.2699         0.178      11
   6  -1245.42409   1159.954        0.7114        -0.042      11
   7  -1245.42824   1166.253        0.3632         -0.19      10
   8  -1245.46001   1157.937        0.2905         0.101      10
   9  -1245.44816   1156.074        0.4676         0.117      10
  10  -1245.47438    1159.25        0.2265        -0.028      12
  11  -1245.47195   1159.091        0.2468        -0.008      12
  12  -1245.47866   1156.839        0.1439         0.048      12
  13  -1245.47716   1156.664        0.1684         0.043      12
  14  -1245.48394   1156.774        0.0598         0.048      10
  15  -1245.48575   1157.109        0.0583         0.015      10
  16  -1245.48822   1156.463        0.0382         0.028      10
  17  -1245.49205   1154.691        0.0557        -0.032      11
  18  -1245.49293   1151.566         0.058          0.01      11
  19  -1245.49307   1149.386        0.0632          0.12       9
  20  -1245.49372   1150.677         0.046         0.023      11
  21  -1245.49416   1150.566        0.0332         0.005      13

VASP's OSZICAR for S23, on the final 5×3×1 k-mesh:
       N       E                     dE             d eps       ncg     rms          rms(c)
DAV:   1    -0.124599193222E+04   -0.12460E+04   -0.58821E+00  4808   0.110E+01    0.274E+00
DAV:   2    -0.124594119855E+04    0.50734E-01   -0.66691E-01  6200   0.466E+00    0.206E+00
DAV:   3    -0.124594479097E+04   -0.35924E-02   -0.27045E-01  5928   0.157E+00    0.568E-01
DAV:   4    -0.124593824511E+04    0.65459E-02   -0.55487E-02  5664   0.129E+00    0.645E-01
DAV:   5    -0.124593923207E+04   -0.98696E-03   -0.79617E-03  5760   0.508E-01    0.678E-01
DAV:   6    -0.124593953288E+04   -0.30080E-03   -0.11488E-03  5736   0.217E-01    0.922E-01
DAV:   7    -0.124593943018E+04    0.10269E-03   -0.43638E-03  5528   0.441E-01    0.415E-01
DAV:   8    -0.124593935750E+04    0.72684E-04   -0.72129E-04  5424   0.221E-01    0.174E-01
DAV:   9    -0.124593934720E+04    0.10300E-04   -0.40105E-05  3624   0.379E-02    0.160E-01
DAV:  10    -0.124593933735E+04    0.98558E-05   -0.60194E-06  2312   0.223E-02    0.162E-01
DAV:  11    -0.124593926272E+04    0.74625E-04   -0.27829E-04  5184   0.889E-02    0.106E-01
DAV:  12    -0.124593926428E+04   -0.15635E-05   -0.24136E-05  2944   0.424E-02
   1 F= -.12459393E+04 E0= -.12459393E+04  d E =-.130133E-11

S25, as DFT relaxed it:
P1; a 8.660, b 13.573, c 21.683, α 71.9, β 89.9, γ 90.0
Mg 0.275 0.947 0.591
Mg 0.726 0.448 0.590
Mg 0.220 0.541 0.906
Mg 0.782 0.042 0.905
Mg 0.274 0.447 0.091
Mg 0.725 0.948 0.090
Mg 0.220 0.040 0.406
Mg 0.783 0.541 0.405
Al 0.500 0.702 0.672
Al 0.502 0.203 0.672
Al 0.027 0.881 0.824
Al 0.975 0.382 0.824
Al 0.499 0.202 0.172
Al 0.501 0.702 0.171
Al 0.026 0.381 0.324
Al 0.975 0.881 0.324
At 0.001 0.996 0.513
At 0.001 0.497 0.512
At 0.496 0.504 0.984
At 0.505 0.005 0.983
At 0.489 0.575 0.792
At 0.514 0.075 0.792
At 0.525 0.889 0.688
At 0.476 0.389 0.688
At 0.251 0.708 0.600
At 0.751 0.210 0.600
At 0.252 0.166 0.610
At 0.750 0.666 0.610
At 0.004 0.876 0.704
At 0.998 0.376 0.704
At 0.966 0.584 0.810
At 0.038 0.084 0.810
At 0.267 0.778 0.889
At 0.735 0.278 0.889
At 0.230 0.315 0.893
At 0.771 0.815 0.893
At 0.000 0.496 0.013
At 0.001 0.997 0.013
At 0.496 0.004 0.484
At 0.506 0.504 0.483
At 0.489 0.075 0.292
At 0.515 0.575 0.292
At 0.524 0.388 0.188
At 0.475 0.889 0.188
At 0.250 0.208 0.100
At 0.750 0.710 0.099
At 0.251 0.666 0.110
At 0.749 0.166 0.110
At 0.002 0.375 0.204
At 0.997 0.875 0.204
At 0.966 0.084 0.310
At 0.038 0.583 0.310
At 0.267 0.277 0.389
At 0.735 0.777 0.389
At 0.230 0.814 0.393
At 0.770 0.315 0.393
Mg has 6 At at 2.88–3.33 Å; Al has 4 At at 2.64–2.67 Å.

The relaxation of S25 on the coarser k-mesh, printed by the script:
step    energy/eV  volume/Å³  force/(eV/Å)  pressure/GPa  cycles
   1  -2491.57911   2522.523        0.1724        -0.604      14
   2  -2491.48659   2478.019        0.6972        -0.083      11
   3  -2491.47204   2483.578        0.7437        -0.198      11
   4  -2491.53097   2474.179        0.7137        -0.137      12
   5  -2491.55646   2470.207         0.626        -0.063      12
   6  -2491.64255   2471.353        0.4967        -0.105      11
   7  -2491.53447    2426.45        0.7586         0.277      10
   8  -2491.33367   2445.682        1.0512         0.049      10
   9  -2491.49964   2457.165        0.7242        -0.081      12
  10  -2491.33948   2452.355        0.8161        -0.053      12
  11  -2491.60877   2456.688        0.6008         -0.11      13
  12  -2491.60762   2438.305        0.6903        -0.005      10
  13  -2491.69526   2445.074        0.4108        -0.077      11
  14  -2491.66796   2439.952        0.5572        -0.014      10
  15  -2491.64824   2447.124        0.5208        -0.028      10
  16  -2491.59499   2449.093        0.7205        -0.035      11
  17  -2491.69985   2441.711        0.5129        -0.035      11
  18  -2491.72219   2440.993        0.3708             0      10
  19  -2491.71272   2442.318        0.4304         -0.07      10
  20  -2491.70227   2440.645        0.4047        -0.046      11
  21  -2491.75407   2438.946        0.3374        -0.053      11
  22  -2491.77282   2437.069         0.258        -0.039      11
  23  -2491.78156   2437.938        0.1251        -0.033      12
  24  -2491.78819   2435.287        0.1089        -0.029      12
  25  -2491.78819   2435.287         0.109        -0.042      12
  26  -2491.55494   2387.863        0.6928         0.613       9
  27   -2491.7098   2430.944         0.649        -0.007      10
  28  -2491.73985   2427.549        0.4443        -0.023      10
  29   -2491.6409   2418.355        0.8565         0.195      10
  30  -2491.74575   2418.844        0.3808         0.129      10
  31  -2491.76559    2422.38        0.2402        -0.004      11
  32  -2491.73642    2419.76         0.367         0.024      10
  33  -2491.71413   2409.931        0.4139         0.144      10
  34  -2491.71413   2413.904        0.5034         0.086      11
  35  -2491.74111   2415.142        0.3689         0.046      10
  36  -2491.75388   2412.598        0.3244          0.09      10
  37  -2491.74941   2414.003        0.3189         0.054      10
  38  -2491.75903   2413.812        0.2912         0.079      11
  39  -2491.72709   2408.092        0.4713         0.062      11
  40   -2491.7732   2413.364         0.234         0.084      10
  41  -2491.75401   2415.423        0.3001         0.041      10
  42  -2491.74477   2404.848        0.3218         0.104      10
  43  -2491.79135   2415.463        0.1587         0.057      11
  44  -2491.80066   2418.462        0.1161         0.025      11
  45  -2491.79768   2422.137        0.1235         0.038      12
  46  -2491.80444   2421.542        0.0603         0.031      10
  47  -2491.80517   2421.089        0.0741         0.095      10
  48  -2491.80415   2424.704        0.0771         0.081      10
  49  -2491.80569   2430.761        0.0494        -0.051      11
  50  -2491.80734    2426.12        0.0355        -0.011      12
  51  -2491.80581   2417.909        0.0526         0.045      12
  52  -2491.80658   2418.919        0.0522         0.097      10
  53  -2491.80611   2429.315        0.0639        -0.065      10
  54  -2491.80852   2422.758        0.0242         0.004      12

VASP's OSZICAR for S25, on the final 3×2×1 k-mesh:
       N       E                     dE             d eps       ncg     rms          rms(c)
DAV:   1    -0.249207069688E+04   -0.24921E+04   -0.11749E+01  4790   0.124E+01    0.396E+00
DAV:   2    -0.249194052692E+04    0.13017E+00   -0.12916E+00  6510   0.466E+00    0.294E+00
DAV:   3    -0.249194041229E+04    0.11463E-03   -0.56353E-01  5850   0.185E+00    0.973E-01
DAV:   4    -0.249193191279E+04    0.84995E-02   -0.10874E-01  5800   0.146E+00    0.100E+00
DAV:   5    -0.249193411779E+04   -0.22050E-02   -0.17109E-02  5920   0.555E-01    0.728E-01
DAV:   6    -0.249193412675E+04   -0.89652E-05   -0.45177E-03  5610   0.298E-01    0.334E-01
DAV:   7    -0.249193401475E+04    0.11200E-03   -0.17885E-03  5910   0.223E-01    0.346E-01
DAV:   8    -0.249193375282E+04    0.26193E-03   -0.53422E-04  5440   0.140E-01    0.150E-01
DAV:   9    -0.249193375775E+04   -0.49292E-05   -0.40646E-05  2580   0.370E-02
   1 F= -.24919338E+04 E0= -.24919338E+04  d E =-.248993E-11
